# A search for the easiest sulfiding for S10: In3Ag3N4O16

Its self-consistent runs, the preliminary ones and those for corrections included. Energies and band edges depend on the cutoff and k-points, and different programs and functionals share no zero
| Program | Functional | Cutoff (eV) | Cell | Å³/atom | k-points | Energy (eV) | Pressure (GPa) | Largest force (eV/Å) |
| --- | --- | --- | --- | --- | --- | --- | --- | --- |
| VASP | r2scan+rvv10 (spin) | 500 | In16O24 | 13.093 | 4 | −570.43758 |  | 0.0326 |
| VASP | r2scan+rvv10 | 600 | In16O24 | 13.003 | 3 | −570.41631 | 0.024 | 0.0049 |
| VASP | r2scan+rvv10 | 600 | In16O24 | 13.003 | 8 | −570.43170 | 0.065 | 0.0064 |
| VASP | r2scan+rvv10 (spin) | 500 | Ag8N8O24 | 13.100 | 6 | −373.24293 |  | 0.2237 |
| VASP | r2scan+rvv10 | 600 | Ag8N8O24 | 12.211 | 5 | −373.83251 | −0.008 | 0.0075 |
| VASP | r2scan+rvv10 | 600 | Ag8N8O24 | 12.211 | 16 | −373.83297 | −0.107 | 0.0080 |
| VASP | r2scan+rvv10 (spin) | 500 | In1N5O14 | 13.765 | 6 | −156.62825 |  | 0.7250 |
| VASP | r2scan+rvv10 | 600 | In1N5O14 | 12.179 | 6 | −156.93611 | −0.081 | 0.0377 |
| VASP | r2scan+rvv10 | 600 | In1N5O14 | 12.186 | 6 | −156.93715 | 0.017 | 0.0090 |
| VASP | r2scan+rvv10 | 600 | In1N5O14 | 12.186 | 18 | −156.93762 | −0.171 | 0.0089 |
| VASP | r2scan+rvv10 | 600 | S1H2 | 650.000 | 1 | −14.82476 | −0.001 | 0.0001 |
| VASP | r2scan+rvv10 | 600 | O1H2 | 650.000 | 1 | −15.06425 | −0.002 | 0.0013 |
| VASP | r2scan+rvv10 | 600 | O1H2 | 650.000 | 1 | −15.06427 | −0.002 | 0.0012 |
| VASP | r2scan+rvv10 (spin) | 500 | Ag6S2O8 | 13.575 | 4 | −188.98162 |  | 0.0317 |
| VASP | r2scan+rvv10 | 600 | Ag6S2O8 | 13.483 | 3 | −189.14604 | −0.020 | 0.0076 |
| VASP | r2scan+rvv10 | 600 | Ag6S2O8 | 13.483 | 10 | −189.14861 | −0.009 | 0.0102 |
| VASP | r2scan+rvv10 (spin) | 500 | Ag8N8O24 | 12.975 | 6 | −373.12702 |  | 0.2154 |
| VASP | r2scan+rvv10 | 600 | Ag8N8O24 | 12.205 | 5 | −373.83211 | 0.013 | 0.0277 |
| VASP | r2scan+rvv10 | 600 | Ag8N8O24 | 12.205 | 16 | −373.83377 | −0.108 | 0.0269 |
| VASP | r2scan+rvv10 (spin) | 500 | Ag4S2O8 | 13.892 | 13 | −150.78710 |  | 0.0485 |
| VASP | r2scan+rvv10 | 600 | Ag4S2O8 | 13.363 | 8 | −150.96907 | 0.077 | 0.0135 |
| VASP | r2scan+rvv10 | 600 | Ag4S2O8 | 13.363 | 35 | −150.97108 | 0.060 | 0.0123 |
